# Thermoelectric transport: Ba2AuF7, polymorph S6

The nominal charges in Ba2AuF7 are Ba +2, Au +3 and F -1.

Seebeck coefficient from the bands alone at 300 K, by net doping, for S6 with a gap of 6.40 eV, in μV/K (VASP, r²SCAN without spin–orbit coupling; BoltzTraP2; ± is the largest change with a tenth of the k-points left out)
| State | Carriers | 10¹⁸ per cm³ | 10¹⁹ | 10²⁰ | 10¹⁹, with the rate following the density of states |
| --- | --- | --- | --- | --- | --- |
| S6 | holes (too heavy for band transport) | +742 | +543 ± 4 | +345 | +510 |

Flat bands
The electrons of S6 have a mass over 30, so a band's Seebeck coefficient doesn't apply to them.

No power factor or zT
Neither is given for holes and electrons, since their scattering wasn't calculated.
